# A comparison of methods: YScAl16Hg2O28 (part 2 of 2)

The nominal charges in YScAl16Hg2O28 are Y +3, Sc +3, Al +3, Hg +1 and O -2.

VASP's OUTCAR for polymorph S13, relaxed in r2SCAN+rVV10
  FREE ENERGIE OF THE ION-ELECTRON SYSTEM (eV)
  ---------------------------------------------------
  free  energy   TOTEN  =      -550.27455811 eV
  energy  without entropy=     -550.27455811  energy(sigma->0) =     -550.27455811
  in kB      -1.94295    -2.01813    -2.11756     0.01653     0.03158     0.04517
  external pressure =       -2.03 kB  Pullay stress =        0.00 kB
 VOLUME and BASIS-vectors are now :
 -----------------------------------------------------------------------------
  energy-cutoff  :      600.00
  volume of cell :      520.59
      direct lattice vectors                 reciprocal lattice vectors
     5.738687063  0.003216645  0.004157247     0.174315672 -0.052196085 -0.042141787
     2.830747949  9.449714503  0.004879504    -0.000046549  0.105846356 -0.017641132
     2.801468040  1.601895009  9.603938575    -0.000075432 -0.000031184  0.104151153
  length of vectors
     5.738689471  9.864596391 10.131630024     0.186778786  0.107306397  0.104151185

VASP's OUTCAR for polymorph S33, relaxed in r2SCAN+D3(BJ)
  FREE ENERGIE OF THE ION-ELECTRON SYSTEM (eV)
  ---------------------------------------------------
  free  energy   TOTEN  =      -562.80745844 eV
  energy  without entropy=     -562.80745844  energy(sigma->0) =     -562.80745844
 Edisp (eV)   -4.72315
  in kB      -1.85013    -2.08551    -2.20330     0.04923     0.01098     0.09160
  external pressure =       -2.05 kB  Pullay stress =        0.00 kB
 VOLUME and BASIS-vectors are now :
 -----------------------------------------------------------------------------
  energy-cutoff  :      600.00
  volume of cell :      533.14
      direct lattice vectors                 reciprocal lattice vectors
     5.585865301  0.001015927 -0.000340846     0.179024583  0.000915461  0.023877694
    -0.047964848  9.549200331 -0.006492880    -0.000017951  0.104732945  0.017978272
    -1.324496047 -1.716173062  9.996293553     0.000006093  0.000068058  0.100049570
  length of vectors
     5.585865404  9.549322999 10.228657026     0.180612247  0.106264803  0.100049593

VASP's OUTCAR for polymorph S33, relaxed in r2SCAN+D4
  FREE ENERGIE OF THE ION-ELECTRON SYSTEM (eV)
  ---------------------------------------------------
  free  energy   TOTEN  =      -562.41345798 eV
  energy  without entropy=     -562.41345798  energy(sigma->0) =     -562.41345798
  Edisp (eV):   -4.32088
  in kB      -1.91474    -1.93767    -2.22054    -0.00077    -0.04305     0.04535
  external pressure =       -2.02 kB  Pullay stress =        0.00 kB
 VOLUME and BASIS-vectors are now :
 -----------------------------------------------------------------------------
  energy-cutoff  :      600.00
  volume of cell :      534.20
      direct lattice vectors                 reciprocal lattice vectors
     5.588402593 -0.000076882  0.000794192     0.178938640  0.000963465  0.023818698
    -0.049854115  9.554537216 -0.011949933    -0.000001121  0.104684849  0.018020408
    -1.322732891 -1.722571433 10.006745977    -0.000014203  0.000124937  0.099952215
  length of vectors
     5.588402650  9.554674753 10.239718731     0.180519515  0.106224539  0.099952294

VASP's OUTCAR for polymorph S33, relaxed in r2SCAN+rVV10
  FREE ENERGIE OF THE ION-ELECTRON SYSTEM (eV)
  ---------------------------------------------------
  free  energy   TOTEN  =      -550.08647220 eV
  energy  without entropy=     -550.08647220  energy(sigma->0) =     -550.08647220
  in kB      -1.87275    -1.83035    -1.80231     0.04671     0.05630     0.02373
  external pressure =       -1.84 kB  Pullay stress =        0.00 kB
 VOLUME and BASIS-vectors are now :
 -----------------------------------------------------------------------------
  energy-cutoff  :      600.00
  volume of cell :      534.11
      direct lattice vectors                 reciprocal lattice vectors
     5.591389477  0.001472154 -0.006026480     0.178871670  0.000956036  0.023658994
    -0.052254480  9.550972983  0.009120232    -0.000008167  0.104684147  0.017994913
    -1.313654634 -1.719287881 10.001240739     0.000107791 -0.000094886  0.099985441
  length of vectors
     5.591392919  9.551120281 10.232617243     0.180432082  0.106219525  0.099985544

VASP's OUTCAR for Hg, relaxed in r2SCAN+D3(BJ)
  FREE ENERGIE OF THE ION-ELECTRON SYSTEM (eV)
  ---------------------------------------------------
  free  energy   TOTEN  =       -49.46830904 eV
  energy  without entropy=      -49.46707757  energy(sigma->0) =      -49.46769331
 Edisp (eV)   -0.19323
  in kB       0.75803     3.12056    -0.17804     0.11495     3.22167     0.82937
  external pressure =        1.23 kB  Pullay stress =        0.00 kB
 VOLUME and BASIS-vectors are now :
 -----------------------------------------------------------------------------
  energy-cutoff  :      600.00
  volume of cell :       25.56
      direct lattice vectors                 reciprocal lattice vectors
     2.968461109  0.015513805 -0.208169986     0.332954565 -0.023941098 -0.057687181
     0.200648131  3.012020116 -0.091950370    -0.009143619  0.329381169 -0.105839092
     0.550417126  0.914178561  2.797457838     0.024475932  0.009044963  0.349695822
  length of vectors
     2.975791790  3.020095979  2.994069439     0.338762054  0.346088823  0.350668006

VASP's OUTCAR for Hg, relaxed in r2SCAN+D4
  FREE ENERGIE OF THE ION-ELECTRON SYSTEM (eV)
  ---------------------------------------------------
  free  energy   TOTEN  =       -49.42014167 eV
  energy  without entropy=      -49.41907946  energy(sigma->0) =      -49.41961056
  Edisp (eV):   -0.14211
  in kB       3.55426    -1.31695     3.45895     0.86622     4.57616     0.90978
  external pressure =        1.90 kB  Pullay stress =        0.00 kB
 VOLUME and BASIS-vectors are now :
 -----------------------------------------------------------------------------
  energy-cutoff  :      600.00
  volume of cell :       25.70
      direct lattice vectors                 reciprocal lattice vectors
     2.968544429 -0.083864747 -0.119894355     0.333843015 -0.010048186 -0.067805432
     0.100119436  3.075245346  0.037217309     0.004357222  0.326493712 -0.120495294
     0.600176351  1.026420069  2.802887885     0.014222377 -0.004765063  0.355474447
  length of vectors
     2.972148041  3.077099766  3.044656024     0.340807426  0.348046326  0.355790760

VASP's OUTCAR for Hg, relaxed in r2SCAN+rVV10
  FREE ENERGIE OF THE ION-ELECTRON SYSTEM (eV)
  ---------------------------------------------------
  free  energy   TOTEN  =       -48.69092402 eV
  energy  without entropy=      -48.68976241  energy(sigma->0) =      -48.69034322
  in kB       0.88857     1.54018     1.10859    -0.48516     2.25102    -1.30213
  external pressure =        1.18 kB  Pullay stress =        0.00 kB
 VOLUME and BASIS-vectors are now :
 -----------------------------------------------------------------------------
  energy-cutoff  :      600.00
  volume of cell :       25.02
      direct lattice vectors                 reciprocal lattice vectors
     2.977400249  0.019045737  0.103725369     0.338411616 -0.024705458 -0.068607103
     0.174278679  3.006325731 -0.222932098     0.002888749  0.321932147 -0.142032732
     0.640472822  1.197763313  2.727883032    -0.012631727  0.027248819  0.357585949
  length of vectors
     2.979267349  3.019613581  3.047324766     0.346178735  0.351883431  0.358845049

VASP's OUTCAR for Al2O3, relaxed in r2SCAN+D3(BJ)
  FREE ENERGIE OF THE ION-ELECTRON SYSTEM (eV)
  ---------------------------------------------------
  free  energy   TOTEN  =       -97.45304441 eV
  energy  without entropy=      -97.45304441  energy(sigma->0) =      -97.45304441
 Edisp (eV)   -1.12915
  in kB      -1.98186    -1.98186    -2.02855     0.00000     0.00000     0.00000
  external pressure =       -2.00 kB  Pullay stress =        0.00 kB
 VOLUME and BASIS-vectors are now :
 -----------------------------------------------------------------------------
  energy-cutoff  :      600.00
  volume of cell :       84.09
      direct lattice vectors                 reciprocal lattice vectors
    -2.371577760  4.107693175  0.000000000    -0.210830110  0.121722821  0.077235268
     2.371577760  4.107693175  0.000000000     0.210830110  0.121722821  0.077235268
     0.000000000  2.738462117 -4.315817678    -0.000000000  0.000000000 -0.231705803
  length of vectors
     4.743155521  4.743155521  5.111306780     0.255403733  0.255403733  0.231705803

VASP's OUTCAR for Al2O3, relaxed in r2SCAN+D4
  FREE ENERGIE OF THE ION-ELECTRON SYSTEM (eV)
  ---------------------------------------------------
  free  energy   TOTEN  =       -97.36472307 eV
  energy  without entropy=      -97.36472307  energy(sigma->0) =      -97.36472307
  Edisp (eV):   -1.03943
  in kB      -1.98181    -1.98181    -2.03871     0.00000    -0.00000    -0.00000
  external pressure =       -2.00 kB  Pullay stress =        0.00 kB
 VOLUME and BASIS-vectors are now :
 -----------------------------------------------------------------------------
  energy-cutoff  :      600.00
  volume of cell :       84.20
      direct lattice vectors                 reciprocal lattice vectors
    -2.372611186  4.109483121  0.000000000    -0.210738280  0.121669803  0.077198195
     2.372611186  4.109483121  0.000000000     0.210738280  0.121669803  0.077198195
     0.000000000  2.739655414 -4.317890228    -0.000000000  0.000000000 -0.231594586
  length of vectors
     4.745222372  4.745222372  5.113696101     0.255291451  0.255291451  0.231594586

VASP's OUTCAR for Al2O3, relaxed in r2SCAN+rVV10
  FREE ENERGIE OF THE ION-ELECTRON SYSTEM (eV)
  ---------------------------------------------------
  free  energy   TOTEN  =       -95.10551069 eV
  energy  without entropy=      -95.10551069  energy(sigma->0) =      -95.10551069
  in kB      -1.94192    -1.94192    -2.15685    -0.00000    -0.00000    -0.00000
  external pressure =       -2.01 kB  Pullay stress =        0.00 kB
 VOLUME and BASIS-vectors are now :
 -----------------------------------------------------------------------------
  energy-cutoff  :      600.00
  volume of cell :       84.43
      direct lattice vectors                 reciprocal lattice vectors
    -4.749742042 -0.000000000 -0.000000000    -0.210537749 -0.121554026  0.154277489
     2.374871021 -4.113397270 -0.000000000    -0.000000000 -0.243108053  0.077138745
     2.374871021  1.371132423  4.321218026    -0.000000000 -0.000000000  0.231416234
  length of vectors
     4.749742042  4.749742042  5.117904035     0.287928930  0.255052762  0.231416234

VASP's OUTCAR for Sc2O3, relaxed in r2SCAN+D3(BJ)
  FREE ENERGIE OF THE ION-ELECTRON SYSTEM (eV)
  ---------------------------------------------------
  free  energy   TOTEN  =      -525.53734415 eV
  energy  without entropy=     -525.53734415  energy(sigma->0) =     -525.53734415
 Edisp (eV)   -4.73975
  in kB      -7.63147    -7.63147    -7.63147    -0.00000    -0.00000    -0.00000
  external pressure =       -7.63 kB  Pullay stress =        0.00 kB
 VOLUME and BASIS-vectors are now :
 -----------------------------------------------------------------------------
  energy-cutoff  :      600.00
  volume of cell :      470.92
      direct lattice vectors                 reciprocal lattice vectors
    -4.901112082  4.901112082  4.901112082    -0.000000000  0.102017663  0.102017663
     4.901112082 -4.901112082  4.901112082     0.102017663 -0.000000000  0.102017663
     4.901112082  4.901112082 -4.901112082     0.102017663  0.102017663 -0.000000000
  length of vectors
     8.488975140  8.488975140  8.488975140     0.144274762  0.144274762  0.144274762

VASP's OUTCAR for Sc2O3, relaxed in r2SCAN+D4
  FREE ENERGIE OF THE ION-ELECTRON SYSTEM (eV)
  ---------------------------------------------------
  free  energy   TOTEN  =      -524.76817860 eV
  energy  without entropy=     -524.76817860  energy(sigma->0) =     -524.76817860
  Edisp (eV):   -3.96556
  in kB      -8.51440    -8.51440    -8.51440    -0.00000    -0.00000    -0.00000
  external pressure =       -8.51 kB  Pullay stress =        0.00 kB
 VOLUME and BASIS-vectors are now :
 -----------------------------------------------------------------------------
  energy-cutoff  :      600.00
  volume of cell :      471.38
      direct lattice vectors                 reciprocal lattice vectors
    -4.902729785  4.902729785  4.902729785    -0.000000000  0.101984001  0.101984001
     4.902729785 -4.902729785  4.902729785     0.101984001 -0.000000000  0.101984001
     4.902729785  4.902729785 -4.902729785     0.101984001  0.101984001 -0.000000000
  length of vectors
     8.491777083  8.491777083  8.491777083     0.144227158  0.144227158  0.144227158

VASP's OUTCAR for Sc2O3, relaxed in r2SCAN+rVV10
  FREE ENERGIE OF THE ION-ELECTRON SYSTEM (eV)
  ---------------------------------------------------
  free  energy   TOTEN  =      -512.43732666 eV
  energy  without entropy=     -512.43732666  energy(sigma->0) =     -512.43732666
  in kB      -8.12734    -8.12734    -8.12734    -0.00000    -0.00000    -0.00000
  external pressure =       -8.13 kB  Pullay stress =        0.00 kB
 VOLUME and BASIS-vectors are now :
 -----------------------------------------------------------------------------
  energy-cutoff  :      600.00
  volume of cell :      472.00
      direct lattice vectors                 reciprocal lattice vectors
    -4.904860983  4.904860983  4.904860983    -0.000000000  0.101939688  0.101939688
     4.904860983 -4.904860983  4.904860983     0.101939688 -0.000000000  0.101939688
     4.904860983  4.904860983 -4.904860983     0.101939688  0.101939688 -0.000000000
  length of vectors
     8.495468426  8.495468426  8.495468426     0.144164490  0.144164490  0.144164490

VASP's OUTCAR for Y3Al5O12, relaxed in r2SCAN+D3(BJ)
  FREE ENERGIE OF THE ION-ELECTRON SYSTEM (eV)
  ---------------------------------------------------
  free  energy   TOTEN  =      -963.23239961 eV
  energy  without entropy=     -963.23239961  energy(sigma->0) =     -963.23239961
 Edisp (eV)   -8.72125
  in kB      -1.70055    -1.70055    -1.70055    -0.00000    -0.00000    -0.00000
  external pressure =       -1.70 kB  Pullay stress =        0.00 kB
 VOLUME and BASIS-vectors are now :
 -----------------------------------------------------------------------------
  energy-cutoff  :      600.00
  volume of cell :      858.55
      direct lattice vectors                 reciprocal lattice vectors
    -5.987347903  5.987347903  5.987347903    -0.000000000  0.083509428  0.083509428
     5.987347903 -5.987347903  5.987347903     0.083509428 -0.000000000  0.083509428
     5.987347903  5.987347903 -5.987347903     0.083509428  0.083509428 -0.000000000
  length of vectors
    10.370390771 10.370390771 10.370390771     0.118100166  0.118100166  0.118100166

VASP's OUTCAR for Y3Al5O12, relaxed in r2SCAN+D4
  FREE ENERGIE OF THE ION-ELECTRON SYSTEM (eV)
  ---------------------------------------------------
  free  energy   TOTEN  =      -961.85345325 eV
  energy  without entropy=     -961.85345325  energy(sigma->0) =     -961.85345325
  Edisp (eV):   -7.32861
  in kB      -1.73776    -1.73776    -1.73776    -0.00000    -0.00000    -0.00000
  external pressure =       -1.74 kB  Pullay stress =        0.00 kB
 VOLUME and BASIS-vectors are now :
 -----------------------------------------------------------------------------
  energy-cutoff  :      600.00
  volume of cell :      860.00
      direct lattice vectors                 reciprocal lattice vectors
    -5.990729834  5.990729834  5.990729834    -0.000000000  0.083462285  0.083462285
     5.990729834 -5.990729834  5.990729834     0.083462285 -0.000000000  0.083462285
     5.990729834  5.990729834 -5.990729834     0.083462285  0.083462285 -0.000000000
  length of vectors
    10.376248448 10.376248448 10.376248448     0.118033495  0.118033495  0.118033495

VASP's OUTCAR for Y3Al5O12, relaxed in r2SCAN+rVV10
  FREE ENERGIE OF THE ION-ELECTRON SYSTEM (eV)
  ---------------------------------------------------
  free  energy   TOTEN  =      -942.42552277 eV
  energy  without entropy=     -942.42552277  energy(sigma->0) =     -942.42552277
  in kB      -1.81700    -1.81700    -1.81700     0.00000     0.00000     0.00000
  external pressure =       -1.82 kB  Pullay stress =        0.00 kB
 VOLUME and BASIS-vectors are now :
 -----------------------------------------------------------------------------
  energy-cutoff  :      600.00
  volume of cell :      860.70
      direct lattice vectors                 reciprocal lattice vectors
    -5.992351520  5.992351520  5.992351520     0.000000000  0.083439698  0.083439698
     5.992351520 -5.992351520  5.992351520     0.083439698  0.000000000  0.083439698
     5.992351520  5.992351520 -5.992351520     0.083439698  0.083439698  0.000000000
  length of vectors
    10.379057289 10.379057289 10.379057289     0.118001552  0.118001552  0.118001552

VASP's OUTCAR for HgO, relaxed in r2SCAN+D3(BJ)
  FREE ENERGIE OF THE ION-ELECTRON SYSTEM (eV)
  ---------------------------------------------------
  free  energy   TOTEN  =      -225.37606585 eV
  energy  without entropy=     -225.37606585  energy(sigma->0) =     -225.37606585
 Edisp (eV)   -0.95622
  in kB      -0.08487    -0.94432    -0.17707     0.00000    -0.00000     0.00000
  external pressure =       -0.40 kB  Pullay stress =        0.00 kB
 VOLUME and BASIS-vectors are now :
 -----------------------------------------------------------------------------
  energy-cutoff  :      600.00
  volume of cell :      130.01
      direct lattice vectors                 reciprocal lattice vectors
     0.000000000  0.000000000 -3.540339893    -0.000000000 -0.000000000 -0.282458755
     0.000000000 -5.533680143  0.000000000    -0.000000000 -0.180711565 -0.000000000
    -6.636174477  0.000000000  0.000000000    -0.150689227 -0.000000000 -0.000000000
  length of vectors
     3.540339893  5.533680143  6.636174477     0.282458755  0.180711565  0.150689227

VASP's OUTCAR for HgO, relaxed in r2SCAN+D4
  FREE ENERGIE OF THE ION-ELECTRON SYSTEM (eV)
  ---------------------------------------------------
  free  energy   TOTEN  =      -225.23430074 eV
  energy  without entropy=     -225.23430074  energy(sigma->0) =     -225.23430074
  Edisp (eV):   -0.80669
  in kB      -1.10106    -1.34368    -0.91488     0.00000     0.00000     0.00000
  external pressure =       -1.12 kB  Pullay stress =        0.00 kB
 VOLUME and BASIS-vectors are now :
 -----------------------------------------------------------------------------
  energy-cutoff  :      600.00
  volume of cell :      131.12
      direct lattice vectors                 reciprocal lattice vectors
     0.000000000  0.000000000 -3.550800463    -0.000000000 -0.000000000 -0.281626639
     0.000000000 -5.560829390  0.000000000    -0.000000000 -0.179829290 -0.000000000
    -6.640646428  0.000000000  0.000000000    -0.150587749 -0.000000000 -0.000000000
  length of vectors
     3.550800463  5.560829390  6.640646428     0.281626639  0.179829290  0.150587749

VASP's OUTCAR for HgO, relaxed in r2SCAN+rVV10
  FREE ENERGIE OF THE ION-ELECTRON SYSTEM (eV)
  ---------------------------------------------------
  free  energy   TOTEN  =      -221.39178986 eV
  energy  without entropy=     -221.39178986  energy(sigma->0) =     -221.39178986
  in kB      -1.33646    -1.86882    -1.38374     0.00000     0.00000     0.00000
  external pressure =       -1.53 kB  Pullay stress =        0.00 kB
 VOLUME and BASIS-vectors are now :
 -----------------------------------------------------------------------------
  energy-cutoff  :      600.00
  volume of cell :      128.71
      direct lattice vectors                 reciprocal lattice vectors
     0.000000000  0.000000000 -3.523742051    -0.000000000 -0.000000000 -0.283789218
     0.000000000 -5.500476160  0.000000000    -0.000000000 -0.181802442 -0.000000000
    -6.640666422  0.000000000  0.000000000    -0.150587296 -0.000000000 -0.000000000
  length of vectors
     3.523742051  5.500476160  6.640666422     0.283789218  0.181802442  0.150587296

VASP's OUTCAR for Hg gas, relaxed in r2SCAN+D3(BJ)
  FREE ENERGIE OF THE ION-ELECTRON SYSTEM (eV)
  ---------------------------------------------------
  free  energy   TOTEN  =       -48.82505661 eV
  energy  without entropy=      -48.82505661  energy(sigma->0) =      -48.82505661
 Edisp (eV)   -0.00050
  in kB      -0.02302    -0.02261    -0.02201     0.00000     0.00000     0.00000
  external pressure =       -0.02 kB  Pullay stress =        0.00 kB
 VOLUME and BASIS-vectors are now :
 -----------------------------------------------------------------------------
  energy-cutoff  :      600.00
  volume of cell :     1441.88
      direct lattice vectors                 reciprocal lattice vectors
    11.000000000  0.000000000  0.000000000     0.090909091  0.000000000  0.000000000
     0.000000000 11.300000000  0.000000000     0.000000000  0.088495575  0.000000000
     0.000000000  0.000000000 11.600000000     0.000000000  0.000000000  0.086206897
  length of vectors
    11.000000000 11.300000000 11.600000000     0.090909091  0.088495575  0.086206897

VASP's OUTCAR for Hg gas, relaxed in r2SCAN+D4
  FREE ENERGIE OF THE ION-ELECTRON SYSTEM (eV)
  ---------------------------------------------------
  free  energy   TOTEN  =       -48.82503292 eV
  energy  without entropy=      -48.82503292  energy(sigma->0) =      -48.82503292
  Edisp (eV):   -0.00047
  in kB      -0.02103    -0.02072    -0.02024    -0.00000     0.00000     0.00000
  external pressure =       -0.02 kB  Pullay stress =        0.00 kB
 VOLUME and BASIS-vectors are now :
 -----------------------------------------------------------------------------
  energy-cutoff  :      600.00
  volume of cell :     1441.88
      direct lattice vectors                 reciprocal lattice vectors
    11.000000000  0.000000000  0.000000000     0.090909091  0.000000000  0.000000000
     0.000000000 11.300000000  0.000000000     0.000000000  0.088495575  0.000000000
     0.000000000  0.000000000 11.600000000     0.000000000  0.000000000  0.086206897
  length of vectors
    11.000000000 11.300000000 11.600000000     0.090909091  0.088495575  0.086206897

VASP's OUTCAR for Hg gas, relaxed in r2SCAN+rVV10
  FREE ENERGIE OF THE ION-ELECTRON SYSTEM (eV)
  ---------------------------------------------------
  free  energy   TOTEN  =       -47.96823224 eV
  energy  without entropy=      -47.96823224  energy(sigma->0) =      -47.96823224
  in kB      -0.02000    -0.01956    -0.01929     0.00000     0.00000     0.00000
  external pressure =       -0.02 kB  Pullay stress =        0.00 kB
 VOLUME and BASIS-vectors are now :
 -----------------------------------------------------------------------------
  energy-cutoff  :      600.00
  volume of cell :     1441.88
      direct lattice vectors                 reciprocal lattice vectors
    11.000000000  0.000000000  0.000000000     0.090909091  0.000000000  0.000000000
     0.000000000 11.300000000  0.000000000     0.000000000  0.088495575  0.000000000
     0.000000000  0.000000000 11.600000000     0.000000000  0.000000000  0.086206897
  length of vectors
    11.000000000 11.300000000 11.600000000     0.090909091  0.088495575  0.086206897

VASP's OUTCAR for O2 gas, relaxed in r2SCAN+D3(BJ)
  FREE ENERGIE OF THE ION-ELECTRON SYSTEM (eV)
  ---------------------------------------------------
  free  energy   TOTEN  =       -12.04109698 eV
  energy  without entropy=      -12.04109698  energy(sigma->0) =      -12.04109698
 Edisp (eV)   -0.00177
  in kB      -0.03931    -0.03340    -0.06119    -0.00003    -0.00231     0.00131
  external pressure =       -0.04 kB  Pullay stress =        0.00 kB
 VOLUME and BASIS-vectors are now :
 -----------------------------------------------------------------------------
  energy-cutoff  :      600.00
  volume of cell :     1634.34
      direct lattice vectors                 reciprocal lattice vectors
    11.284980000 -0.000000000 -0.000000000     0.088613360 -0.000000000 -0.000000000
     0.000000000 11.338940000  0.000000000     0.000000000  0.088191665 -0.000000000
     0.000000000  0.000000000 12.772320000    -0.000000000 -0.000000000  0.078294311
  length of vectors
    11.284980000 11.338940000 12.772320000     0.088613360  0.088191665  0.078294311

VASP's OUTCAR for O2 gas, relaxed in r2SCAN+D4
  FREE ENERGIE OF THE ION-ELECTRON SYSTEM (eV)
  ---------------------------------------------------
  free  energy   TOTEN  =       -12.04110728 eV
  energy  without entropy=      -12.04110728  energy(sigma->0) =      -12.04110728
  Edisp (eV):   -0.00178
  in kB      -0.03931    -0.03340    -0.06123    -0.00003    -0.00231     0.00130
  external pressure =       -0.04 kB  Pullay stress =        0.00 kB
 VOLUME and BASIS-vectors are now :
 -----------------------------------------------------------------------------
  energy-cutoff  :      600.00
  volume of cell :     1634.34
      direct lattice vectors                 reciprocal lattice vectors
    11.284980000 -0.000000000 -0.000000000     0.088613360 -0.000000000 -0.000000000
     0.000000000 11.338940000  0.000000000     0.000000000  0.088191665 -0.000000000
     0.000000000  0.000000000 12.772320000    -0.000000000 -0.000000000  0.078294311
  length of vectors
    11.284980000 11.338940000 12.772320000     0.088613360  0.088191665  0.078294311

VASP's OUTCAR for O2 gas, relaxed in r2SCAN+rVV10
  FREE ENERGIE OF THE ION-ELECTRON SYSTEM (eV)
  ---------------------------------------------------
  free  energy   TOTEN  =       -11.51832637 eV
  energy  without entropy=      -11.51832637  energy(sigma->0) =      -11.51832637
  in kB      -0.04023    -0.03436    -0.06085    -0.00006    -0.00222     0.00106
  external pressure =       -0.05 kB  Pullay stress =        0.00 kB
 VOLUME and BASIS-vectors are now :
 -----------------------------------------------------------------------------
  energy-cutoff  :      600.00
  volume of cell :     1634.34
      direct lattice vectors                 reciprocal lattice vectors
    11.284980000 -0.000000000 -0.000000000     0.088613360 -0.000000000 -0.000000000
     0.000000000 11.338940000  0.000000000     0.000000000  0.088191665 -0.000000000
     0.000000000  0.000000000 12.772320000     0.000000000 -0.000000000  0.078294311
  length of vectors
    11.284980000 11.338940000 12.772320000     0.088613360  0.088191665  0.078294311
